# Excerpts of the magnetic runs: KRbTlV3Cl9 (part 2 of 2)

These runs are our DFT code's, and start from VASP's structure. Unless another functional is named they are based on r²SCAN, with a Hubbard U where the polymorph has one.

The nominal charges in KRbTlV3Cl9 are K +1, Rb +1, Tl +1, V +2 and Cl -1.

That rival above the lowest order, polymorph F3. It is the closest among the orders that fit one supercell with the lowest, kept their moments before the hybrid and differ from it in the fitted pairs' alignments. The hybrid's difference is rounded to a hundredth of a meV
functional  meV a primitive cell
r²SCAN+U    0.034
HSE06       0.050

Classical Monte Carlo on the fitted couplings, without anisotropy, polymorph F3. The order parameter m is the root of the spins' share in their strongest wavevector, and the other columns are the largest cell's. χ is from the net moment's mean square with nothing subtracted, so in a cell with a net moment it grows with the cell
T (K)  m, 576 spins  m, 1728 spins  m, 4608 spins  C (k_B a spin)  χ (μB/T a spin)  net moment / saturation  wavevector
3.48   0.630         0.660          0.664          0.95            0.00261          0.001                    0 0 0
4.62   0.494         0.472          0.510          1.06            0.00291          0.001                    0 0 0
5.71   0.456         0.352          0.401          1.18            0.00267          0.001                    0 0 0
7.57   0.434         0.346          0.346          1.04            0.00287          0.002                    0 0.125 0.125
10     0.412         0.313          0.275          0.89            0.00276          0.002                    0 0.125 0.125
12.4   0.398         0.287          0.235          1.12            0.00287          0.002                    0 0.125 0
16.5   0.402         0.283          0.218          0.90            0.00312          0.003                    0 0.125 0

Peaks in that Monte Carlo, polymorph F3
spins  peak of m's variance (K)  maximum of smoothed C (K)  its height (k_B a spin)
576    3.74                      4.62                       1.09
1728   6.27                      4.62                       1.09
4608   7.65                      41.4                       1.11
peak of m's variance for 8 sets of couplings drawn from the fit's errors, each cooled through half as many temperatures, 576 spins (K): 4.06, 4.01, 4.01, 4.02, 4.64, 5.42, 4.02, 3.97
their standard deviation (K): 0.51
m at the lowest temperature (2 K), from the smallest cell to the largest: 0.728, 0.760, 0.770
the largest cell's strongest wavevector at the 14 temperatures below the peak: 0 0 0 at 11; 0 0.125 0.125 at 2; 0 0 0.125 at 1
its highest m there: 0.770

The lowest order after its own relaxation in r²SCAN+U+D4, polymorph F3
state         atoms  volume (Å³ an atom)  space group  E (eV)       gap (eV)  moments (μB)
lowest order  30     26.02                Cc           -69613.7255  4.812     V +2.53,-2.53,-2.53,+2.53,-2.53,+2.53


Our DFT code, the lowest of the runs with spin–orbit coupling, polymorph F3. Fully relativistic potentials give this energy a zero of its own.
  R²SCAN+U gives a shell that isn't half full too little orbital moment, in an f shell by several times, so its orbital and total
  moments here are unreliable
Magnetization: |M| = 0.0000 μB,  M = (-0.0000, -0.0000, -0.0000) μB
E sigma→0 (E₀):  -69524.498359 eV
--- Hubbard shell moments (per corrected site; Tr N in electrons; μ in μ_B) ---
  shell 0 (V): Tr N=3.5411  μ_S=(+2.9395, +0.0241, +0.0317)  μ_L=(-0.0268, -0.0001, -0.0002)  μ=(+2.9128, +0.0240, +0.0315)
  shell 1 (V): Tr N=3.5436  μ_S=(-2.9392, -0.0241, -0.0317)  μ_L=(+0.0260, +0.0002, +0.0003)  μ=(-2.9132, -0.0239, -0.0314)
  shell 2 (V): Tr N=3.5439  μ_S=(-2.9392, -0.0241, -0.0318)  μ_L=(+0.0262, +0.0004, -0.0001)  μ=(-2.9130, -0.0237, -0.0319)
  shell 3 (V): Tr N=3.5439  μ_S=(+2.9392, +0.0241, +0.0318)  μ_L=(-0.0262, -0.0000, +0.0001)  μ=(+2.9130, +0.0241, +0.0319)
  shell 4 (V): Tr N=3.5411  μ_S=(-2.9395, -0.0241, -0.0317)  μ_L=(+0.0268, +0.0003, +0.0002)  μ=(-2.9128, -0.0238, -0.0315)
  (the other shells' lines are left out)



Our DFT code, high-frequency dielectric tensor by linear response in HSE06, polymorph F3, and the hybrid's share of exact exchange
  2.926   -0.000   -0.007
 -0.000    2.940    0.000
 -0.007    0.000    3.223
3 / trace = 3 / 9.088 = 0.33
Our DFT code warned that the k-mesh looks too coarse for this response.

On the structure relaxed in r2SCAN+EpsX+D4, polymorph F3 (30 atoms, Cc, 25.125 Å³ an atom). The gaps are between the points of a coarse k-mesh, and so are upper limits
method and order                E (eV)        gap (eV)  net moment (μB)  moments (μB)
r2SCAN+EpsX+D4, lowest order    -69603.97476  6.081     0.0              V +2.50,-2.50,-2.50,+2.50,-2.50,+2.50
r2SCAN+EpsX+D4, parallel spins  -69603.3912   5.261     18.0             V +2.52,+2.52,+2.52,+2.52,+2.52,+2.52
HSE06+D4, lowest order          -69480.34014  3.865     0.0              V +2.44,-2.44,-2.44,+2.44,-2.44,+2.44

The lowest order's own cell after that relaxation, and its moments over 0.3 μB, polymorph F3
a =  -0.2475   0.0000   6.0817  (Å; length 6.087)
b =  10.3569  -5.9825   0.0420  (Å; length 11.961)
c =  10.3569   5.9825   0.0420  (Å; length 11.961)
element  fractional position   moment (μB)
V        0.4994 0.6638 0.6635  +2.50
V        0.6361 0.3341 0.3349  -2.50
V        0.1333 0.0007 0.0019  -2.50
V        0.6333 0.0017 0.0009  +2.50
V        0.9994 0.6632 0.6641  -2.50
V        0.1361 0.3346 0.3344  +2.50

Starting structure, polymorph S1264, as r²SCAN+rVV10 relaxed it
atoms  volume (Å³ an atom)
30     24.923

Our DFT code, linear response in r²SCAN+U, polymorph S1264, in a first state, with U in = V 4.0 eV, cell repeated 1×1×1
Crystal: 30 atoms, lattice volume = 747.678 Å³
V (atom 20 and its equivalents): n₀ = 3.5698, χ₀ = -0.1141 eV⁻¹, χ = -0.0800 eV⁻¹, U = 3.736 eV
V (atom 21 and its equivalents): n₀ = 3.5690, χ₀ = -0.1142 eV⁻¹, χ = -0.0800 eV⁻¹, U = 3.742 eV
V (atom 22 and its equivalents): n₀ = 3.5708, χ₀ = -0.1140 eV⁻¹, χ = -0.0799 eV⁻¹, U = 3.746 eV
V (atom 23 and its equivalents): n₀ = 3.5691, χ₀ = -0.1137 eV⁻¹, χ = -0.0798 eV⁻¹, U = 3.732 eV

Our DFT code, linear response in r²SCAN+U, polymorph S1264, in the lowest state of the search below, with U in = V 3.74 eV, cell repeated 1×1×1
Crystal: 30 atoms, lattice volume = 747.678 Å³
V (atom 20 and its equivalents): n₀ = 3.5783, χ₀ = -0.1167 eV⁻¹, χ = -0.0811 eV⁻¹, U = 3.760 eV
V (atom 21 and its equivalents): n₀ = 3.5775, χ₀ = -0.1168 eV⁻¹, χ = -0.0811 eV⁻¹, U = 3.766 eV
V (atom 22 and its equivalents): n₀ = 3.5793, χ₀ = -0.1166 eV⁻¹, χ = -0.0810 eV⁻¹, U = 3.770 eV
V (atom 23 and its equivalents): n₀ = 3.5776, χ₀ = -0.1163 eV⁻¹, χ = -0.0810 eV⁻¹, U = 3.756 eV

U by element, polymorph S1264. The U used comes from the state before the last search, as the mean over that element's sites, and the last column is how far it moves when recalculated in that search's lowest state
element  U used (eV)  from             change (eV)
V        3.74         linear response  0.02

Occupation-matrix control in r²SCAN+U, polymorph S1264, V with 3 electrons: 12 of 12 starts converged (the shell has 10 high-spin fillings), and the lowest 10 are listed
start                  above lowest (eV an ion)  gap (eV)  moments (μB)
↑ xz yz xy, ↓ none     0.0000                    4.08      V |m| 2.51 to 2.52
↑ xz x2-y2 xy, ↓ none  0.0000                    4.08      V |m| 2.51 to 2.52
↑ yz x2-y2 xy, ↓ none  0.0000                    4.08      V |m| 2.51 to 2.52
↑ z2 xz yz, ↓ none     0.0000                    4.08      V |m| 2.51 to 2.52
↑ xz yz x2-y2, ↓ none  1.0217                    2.48      V |m| 2.50 to 2.51
↑ xz yz, ↓ xz          1.0474                    3.68      V |m| 0.82 to 0.87
↑ xz yz, ↓ yz          1.0536                    3.40      V |m| 0.84 to 0.85
↑ z2 xz xy, ↓ none     1.0583                    2.30      V |m| 2.50 to 2.51
↑ z2 yz xy, ↓ none     1.0617                    2.45      V |m| 2.50 to 2.51
↑ z2 x2-y2 xy, ↓ none  2.5433                    1.01      V |m| 2.48 to 2.49

Our DFT code, U-ramping in r²SCAN+U, polymorph S1264 (some columns)
ramp step   1: up U = 0.0000 eV  F+E_penalty+E_count = -69617.58895925 eV  (n_scf = 20, accepted)
ramp step   2: up U = 0.2500 eV  F+E_penalty+E_count = -69617.08322296 eV  (n_scf = 11, accepted)
ramp step   3: up U = 0.5000 eV  F+E_penalty+E_count = -69616.58485175 eV  (n_scf = 11, accepted)
ramp step   4: up U = 1.0000 eV  F+E_penalty+E_count = -69615.60938404 eV  (n_scf = 12, accepted)
ramp step   5: up U = 1.5000 eV  F+E_penalty+E_count = -69614.66117325 eV  (n_scf = 12, accepted)
ramp step   6: up U = 2.2500 eV  F+E_penalty+E_count = -69613.28765415 eV  (n_scf = 14, accepted)
ramp step   7: up U = 3.0000 eV  F+E_penalty+E_count = -69611.97018961 eV  (n_scf = 14, accepted)
ramp step   8: up U = 3.7400 eV  F+E_penalty+E_count = -69610.72298351 eV  (n_scf = 14, accepted)

The routes to the ground state at that U, polymorph S1264. Each is named for its start, which the run is free to leave. The fillings tried have the nominal charge's count of electrons, or one within an electron of it. Where none of them beat the state that the search began with, an element's lowest filling is that state's
route                          E (eV)        gap (eV)  moments (μB)
lowest of all                  -69611.10166  4.588     V -2.50,+2.50,-2.50,+2.50,-2.50,+2.50
each element's lowest filling  -69610.72298  4.085     V +2.51,+2.52,+2.52,+2.51,+2.51,+2.51
Our code's search              -69611.10166  4.588     V -2.50,+2.50,-2.50,+2.50,-2.50,+2.50
U-ramping                      -69610.72298  4.084     V +2.51,+2.52,+2.52,+2.51,+2.51,+2.51

Unlike fillings after relaxation of the cell and atoms in r²SCAN+U+D4, polymorph S1264. The spin orders are calculated on filling 1
state      atoms  volume (Å³ an atom)  space group  E (eV)        gap (eV)  moments (μB)
filling 1  30     26.272               P-1          -69613.36699  4.374     V +2.55,+2.56,+2.55,+2.55,+2.55,+2.55
filling 2  30     25.754               P-1          -69606.92218  3.753     V +0.83,+0.88,+0.83,+0.88,+0.83,+0.88

The same in HSE06+D4, polymorph S1264
state      E (eV)        gap (eV)  moments (μB)
filling 1  -69479.32038  3.297     V +2.52,+2.53,+2.52,+2.52,+2.52,+2.52
filling 2  -69474.63795  2.9       V +0.77,+0.94,+0.77,+0.94,+0.77,+0.94

The primitive cell to which the supercells and wavevectors below refer, and its spins, polymorph S1264
a =   8.6595  -0.0388   0.2848  (Å; length 8.664)
b =   1.1121   9.3928   0.2643  (Å; length 9.462)
c =   1.5250   1.9784   9.7830  (Å; length 10.097)
element  fractional position   moment (μB)
V        0.8289 0.8306 0.8375  +2.55
V        0.0002 0.0002 0.9997  +2.56
V        0.5002 0.5002 0.4998  +2.55
V        0.6646 0.6640 0.6698  +2.55
V        0.1714 0.1698 0.1620  +2.55
V        0.3358 0.3365 0.3297  +2.55

Collinear spin orders in r²SCAN+U, polymorph S1264: the lowest 14 of 21, each against parallel spins in its own supercell (rows of the matrix on the primitive cell)
supercell    spins         above parallel (meV a primitive cell)  gap (eV)
100/011/002  uuududdddudu  -271.289                               4.79
110/020/001  uuududdddudu  -271.281                               4.73
101/010/002  udududdududu  -270.586                               4.71
100/010/001  ududud        -270.546                               4.75
100/010/002  uuududdududu  -228.192                               4.65
101/011/002  uuudddddduuu  -225.561                               4.61
100/010/001  uuudud        -185.008                               4.55
100/010/001  uududu        -182.167                               4.54
100/010/001  udduuu        -180.073                               4.60
100/010/001  udddud        -179.355                               4.53
100/010/002  uuduudduuudd  -137.244                               4.55
100/010/002  uuduuddduddu  -137.003                               4.54
101/011/002  uuduuddduddu  -136.994                               4.56
101/011/002  uuduududdduu  -136.969                               4.52

The order that is called the lowest from here on, polymorph S1264
uuududdddudu in 100/011/002

Heisenberg fit, E = −Σ J s·s′ over pairs of unit spins within 7.0 Å, polymorph S1264: 21 orders, rms energy 180.902 meV, rms miss of an order that is left out 1.780 meV
pair  distance (Å)  pairs a cell  J (meV)  error (meV)
V–V   3.17–3.19     6             -22.586  0.091
V–V   6.34–6.35     5             -0.168   0.110
V–V   6.37–6.37     1             -0.038   0.347
V–V   6.88–6.90     2             0.055    0.234
V–V   6.91–6.91     2             0.075    0.196
V–V   6.94–6.95     5             -0.084   0.116
V–V   7.00–7.00     7             -0.003   0.101

Our DFT code, HSE06, polymorph S1264, the lowest order, run in supercell 100/011/002
Crystal: 60 atoms, lattice volume = 1576.294 Å³
Magnetization: 0.0000 μB (266.0000 up, 266.0000 down)
Absolute magnetization: 36.9615 μB (∫|ρ↑−ρ↓|, with the PAW one-centre terms)
E sigma→0 (E₀):  -138948.391818 eV

Our DFT code, HSE06, polymorph S1264, a rival (ududud in 100/010/001), run in supercell 100/011/002
Crystal: 60 atoms, lattice volume = 1576.294 Å³
Magnetization: 0.0000 μB (266.0000 up, 266.0000 down)
Absolute magnetization: 36.9685 μB (∫|ρ↑−ρ↓|, with the PAW one-centre terms)
E sigma→0 (E₀):  -138948.389357 eV

That rival above the lowest order, polymorph S1264. It is the closest among the orders that fit one supercell with the lowest, kept their moments before the hybrid and differ from it in the fitted pairs' alignments. The hybrid's difference is rounded to a hundredth of a meV
functional  meV a primitive cell
r²SCAN+U    0.742
HSE06       1.230
other orders that lie below that rival in r²SCAN+U and weren't run in HSE06: 2, the nearest within 0.008 meV of the lowest

Classical Monte Carlo on the fitted couplings, without anisotropy, polymorph S1264. The order parameter m is the root of the spins' share in their strongest wavevector, and the other columns are the largest cell's. χ is from the net moment's mean square with nothing subtracted, so in a cell with a net moment it grows with the cell
T (K)  m, 384 spins  m, 1296 spins  m, 3840 spins  C (k_B a spin)  χ (μB/T a spin)  net moment / saturation  wavevector
4.71   0.871         0.877          0.874          0.97            0.00289          0.001                    0.5 0.5 0
5.82   0.831         0.820          0.853          1.08            0.00264          0.002                    0.5 0.5 0
7.72   0.790         0.773          0.794          0.96            0.00296          0.002                    0.5 0.5 0
10     0.627         0.699          0.688          1.08            0.00284          0.002                    0.5 0.5 0
12.7   0.546         0.582          0.582          0.97            0.003            0.002                    0.5 0.5 0
16.8   0.431         0.330          0.292          1.03            0.00271          0.003                    0.5 0.5 0
20.8   0.407         0.302          0.203          0.97            0.00275          0.003                    0.4 0.5 0.125
27.6   0.378         0.265          0.158          1.05            0.00334          0.004                    0.4 0.625 0
36.6   0.350         0.222          0.134          1.20            0.00315          0.004                    0.5 0.25 0.25

Peaks in that Monte Carlo, polymorph S1264
spins  peak of m's variance (K)  maximum of smoothed C (K)  its height (k_B a spin)
384    12.31                     14.6                       1.11
1296   9.91                      15.7                       1.13
3840   14.86                     3.55                       1.17
peak of m's variance for 8 sets of couplings drawn from the fit's errors, each cooled through half as many temperatures, 384 spins (K): 23.0, 11.28, 12.79, 11.17, 7.1, 17.49, 12.46, 5.66
their standard deviation (K): 5.53
m at the lowest temperature (2 K), from the smallest cell to the largest: 0.941, 0.950, 0.951
the largest cell's strongest wavevector at the 24 temperatures below the peak: 0.5 0.5 0 at 24
its highest m there: 0.951

The lowest order after its own relaxation in r²SCAN+U+D4, polymorph S1264. A supercell has its own k-mesh, so this energy doesn't compare with the primitive cell's
state         atoms  volume (Å³ an atom)  space group  E (eV)         gap (eV)  moments (μB)
lowest order  60     26.013               P-1          -139227.33378  4.785     V |m| 2.53 to 2.54


Our DFT code, the lowest of the runs with spin–orbit coupling, polymorph S1264. Fully relativistic potentials give this energy a zero of its own.
  R²SCAN+U gives a shell that isn't half full too little orbital moment, in an f shell by several times, so its orbital and total
  moments here are unreliable
Magnetization: |M| = 0.0000 μB,  M = (-0.0000, -0.0000, +0.0000) μB
E sigma→0 (E₀):  -139048.902116 eV
--- Hubbard shell moments (per corrected site; Tr N in electrons; μ in μ_B) ---
  shell 0 (V): Tr N=3.5456  μ_S=(+1.5408, -2.4190, +0.6425)  μ_L=(-0.0136, +0.0221, -0.0059)  μ=(+1.5271, -2.3969, +0.6367)
  shell 1 (V): Tr N=3.5382  μ_S=(+1.5417, -2.4205, +0.6429)  μ_L=(-0.0135, +0.0221, -0.0055)  μ=(+1.5283, -2.3984, +0.6374)
  shell 2 (V): Tr N=3.5498  μ_S=(+1.5400, -2.4178, +0.6422)  μ_L=(-0.0136, +0.0212, -0.0057)  μ=(+1.5264, -2.3965, +0.6365)
  shell 3 (V): Tr N=3.5428  μ_S=(-1.5406, +2.4188, -0.6425)  μ_L=(+0.0137, -0.0213, +0.0055)  μ=(-1.5269, +2.3975, -0.6370)
  shell 4 (V): Tr N=3.5456  μ_S=(+1.5408, -2.4190, +0.6425)  μ_L=(-0.0136, +0.0221, -0.0059)  μ=(+1.5271, -2.3969, +0.6367)
  (the other shells' lines are left out)



Our DFT code, high-frequency dielectric tensor by linear response in HSE06, polymorph S1264, and the hybrid's share of exact exchange
  3.019    0.085    0.055
  0.085    2.978    0.048
  0.055    0.048    2.951
3 / trace = 3 / 8.947 = 0.335
Our DFT code warned that the k-mesh looks too coarse for this response.

On the structure relaxed in r2SCAN+EpsX+D4, polymorph S1264 (60 atoms, P-1, 25.099 Å³ an atom). The gaps are between the points of a coarse k-mesh, and so are upper limits
method and order                E (eV)         gap (eV)  net moment (μB)  moments (μB)
r2SCAN+EpsX+D4, lowest order    -139207.35317  6.17      0.0              V |m| 2.50 to 2.50
r2SCAN+EpsX+D4, parallel spins  -139206.18606  5.344     36.0             V |m| 2.52 to 2.52
HSE06+D4, lowest order          -138960.55622  3.954     0.0              V |m| 2.44 to 2.44

The lowest order's own cell after that relaxation, and its moments over 0.3 μB, polymorph S1264
a =  -8.7207   0.1052  -0.1367  (Å; length 8.722)
b =  -0.3125   7.4334  -9.4179  (Å; length 12.002)
c =  -2.4103 -10.8510  -9.4962  (Å; length 14.620)
element  fractional position   moment (μB)
V        0.1697 0.4972 0.6662  +2.50
V        0.9998 0.0002 0.0000  +2.50
V        0.4998 0.5002 0.0000  +2.50
V        0.3353 0.4978 0.8329  -2.50
V        0.8300 0.5032 0.3338  +2.50
V        0.6643 0.5027 0.1671  -2.50
V        0.1697 0.9972 0.1662  -2.50
V        0.9998 0.5002 0.5000  -2.50
V        0.4998 0.0002 0.5000  -2.50
V        0.3353 0.9978 0.3329  +2.50
V        0.8300 0.0032 0.8338  -2.50
V        0.6643 0.0027 0.6672  +2.50

Starting structure, polymorph S1339 (state S1340), as r²SCAN+rVV10 relaxed it
atoms  volume (Å³ an atom)
30     24.691

Our DFT code, linear response in r²SCAN+U, polymorph S1339, in a first state, with U in = V 4.0 eV, cell repeated 1×1×1
Crystal: 30 atoms, lattice volume = 740.732 Å³
V (atom 20 and its equivalents): n₀ = 3.5389, χ₀ = -0.1087 eV⁻¹, χ = -0.0776 eV⁻¹, U = 3.687 eV
V (atom 21 and its equivalents): n₀ = 3.5456, χ₀ = -0.1097 eV⁻¹, χ = -0.0780 eV⁻¹, U = 3.704 eV
V (atom 22 and its equivalents): n₀ = 3.5705, χ₀ = -0.1143 eV⁻¹, χ = -0.0802 eV⁻¹, U = 3.715 eV
V (atom 23 and its equivalents): n₀ = 3.5394, χ₀ = -0.1092 eV⁻¹, χ = -0.0778 eV⁻¹, U = 3.695 eV
V (atom 24 and its equivalents): n₀ = 3.5399, χ₀ = -0.1089 eV⁻¹, χ = -0.0777 eV⁻¹, U = 3.692 eV
V (atom 25 and its equivalents): n₀ = 3.5747, χ₀ = -0.1150 eV⁻¹, χ = -0.0805 eV⁻¹, U = 3.729 eV

Our DFT code, linear response in r²SCAN+U, polymorph S1339, in the lowest state of the search below, with U in = V 3.7 eV, cell repeated 1×1×1
Crystal: 30 atoms, lattice volume = 740.732 Å³
V (atom 20 and its equivalents): n₀ = 3.5486, χ₀ = -0.1117 eV⁻¹, χ = -0.0789 eV⁻¹, U = 3.716 eV
V (atom 21 and its equivalents): n₀ = 3.5553, χ₀ = -0.1128 eV⁻¹, χ = -0.0793 eV⁻¹, U = 3.734 eV
V (atom 22 and its equivalents): n₀ = 3.5803, χ₀ = -0.1173 eV⁻¹, χ = -0.0815 eV⁻¹, U = 3.743 eV
V (atom 23 and its equivalents): n₀ = 3.5491, χ₀ = -0.1123 eV⁻¹, χ = -0.0791 eV⁻¹, U = 3.725 eV
V (atom 24 and its equivalents): n₀ = 3.5496, χ₀ = -0.1120 eV⁻¹, χ = -0.0790 eV⁻¹, U = 3.722 eV
V (atom 25 and its equivalents): n₀ = 3.5846, χ₀ = -0.1180 eV⁻¹, χ = -0.0818 eV⁻¹, U = 3.756 eV

U by element, polymorph S1339. The U used comes from the state before the last search, as the mean over that element's sites, and the last column is how far it moves when recalculated in that search's lowest state
element  U used (eV)  from             change (eV)
V        3.7          linear response  0.03

Occupation-matrix control in r²SCAN+U, polymorph S1339, V with 3 electrons: 12 of 12 starts converged (the shell has 10 high-spin fillings), and the lowest 10 are listed
start                  above lowest (eV an ion)  gap (eV)  moments (μB)
↑ xz yz xy, ↓ none     0.0000                    4.25      V |m| 2.50 to 2.52
↑ z2 xz yz, ↓ none     0.0000                    4.25      V |m| 2.50 to 2.52
↑ z2 x2-y2 xy, ↓ none  0.0000                    4.25      V |m| 2.50 to 2.51
↑ yz x2-y2 xy, ↓ none  1.0015                    2.16      V |m| 2.49 to 2.51
↑ z2 yz xy, ↓ none     1.0015                    2.16      V |m| 2.49 to 2.51
↑ xz x2-y2 xy, ↓ none  1.0016                    2.15      V |m| 2.49 to 2.51
↑ z2 xz xy, ↓ none     1.0016                    2.15      V |m| 2.49 to 2.51
↑ xz yz x2-y2, ↓ none  1.0078                    1.88      V |m| 2.49 to 2.52
↑ yz xy, ↓ xy          1.0693                    3.49      V |m| 0.84 to 0.85
↑ xz xy, ↓ xy          1.0695                    3.56      V |m| 0.84 to 0.85

Our DFT code, U-ramping in r²SCAN+U, polymorph S1339 (some columns)
ramp step   1: up U = 0.0000 eV  F+E_penalty+E_count = -69617.43812025 eV  (n_scf = 20, accepted)
ramp step   2: up U = 0.2500 eV  F+E_penalty+E_count = -69616.93931219 eV  (n_scf = 12, accepted)
ramp step   3: up U = 0.5000 eV  F+E_penalty+E_count = -69616.44839221 eV  (n_scf = 12, accepted)
ramp step   4: up U = 1.0000 eV  F+E_penalty+E_count = -69615.48907721 eV  (n_scf = 14, accepted)
ramp step   5: up U = 1.5000 eV  F+E_penalty+E_count = -69614.55829504 eV  (n_scf = 14, accepted)
ramp step   6: up U = 2.2500 eV  F+E_penalty+E_count = -69613.21259731 eV  (n_scf = 15, accepted)
ramp step   7: up U = 3.0000 eV  F+E_penalty+E_count = -69611.92431305 eV  (n_scf = 15, accepted)
ramp step   8: up U = 3.7000 eV  F+E_penalty+E_count = -69610.77122988 eV  (n_scf = 15, accepted)

The routes to the ground state at that U, polymorph S1339. Each is named for its start, which the run is free to leave. The fillings tried have the nominal charge's count of electrons, or one within an electron of it. Where none of them beat the state that the search began with, an element's lowest filling is that state's
route                          E (eV)        gap (eV)  moments (μB)
lowest of all                  -69611.00008  4.475     V -2.51,+2.49,-2.49,+2.49,-2.50,+2.50
each element's lowest filling  -69610.77123  4.248     V +2.51,+2.50,+2.51,+2.50,+2.51,+2.51
Our code's search              -69611.00008  4.475     V -2.51,+2.49,-2.49,+2.49,-2.50,+2.50
U-ramping                      -69610.77123  4.247     V +2.52,+2.50,+2.51,+2.50,+2.51,+2.51

Unlike fillings after relaxation of the cell and atoms in r²SCAN+U+D4, polymorph S1339. The spin orders are calculated on filling 1
state      atoms  volume (Å³ an atom)  space group  E (eV)        gap (eV)  moments (μB)
filling 1  30     25.947               P1           -69613.48563  4.377     V +2.56,+2.54,+2.54,+2.55,+2.55,+2.55
filling 2  30     25.641               P1           -69606.95902  3.696     V +0.86,+0.85,+0.86,+0.85,+0.86,+0.86

The same in HSE06+D4, polymorph S1339
state      E (eV)        gap (eV)  moments (μB)
filling 1  -69479.15107  3.457     V +2.53,+2.51,+2.52,+2.52,+2.53,+2.52
filling 2  -69474.03515  3.047     V +0.82,+0.82,+0.92,+0.82,+0.82,+0.92

The primitive cell to which the supercells and wavevectors below refer, and its spins, polymorph S1339
a =   7.0083   0.0032  -0.0110  (Å; length 7.008)
b =  -3.4979   6.0788   0.0128  (Å; length 7.013)
c =  -0.1920  -3.9198  18.2623  (Å; length 18.679)
element  fractional position   moment (μB)
V        0.2610 0.3693 0.5646  +2.56
V        0.6453 0.1406 0.7188  +2.54
V        0.6628 0.2929 0.8917  +2.54
V        0.6775 0.4490 0.0646  +2.55
V        0.0599 0.2196 0.2177  +2.55
V        0.1608 0.2931 0.3910  +2.55

Collinear spin orders in r²SCAN+U, polymorph S1339: the lowest 14 of 20, each against parallel spins in its own supercell (rows of the matrix on the primitive cell)
supercell    spins         above parallel (meV a primitive cell)  gap (eV)
100/010/001  ududud        -174.521                               4.59
101/011/002  uudduddduudu  -169.237                               4.56
101/011/002  uduuuddudddu  -158.126                               4.54
100/010/001  uuduud        -152.983                               4.44
100/010/001  uduuud        -127.230                               4.41
101/011/002  uduudududduu  -126.564                               4.47
100/010/001  uududu        -124.094                               4.45
101/011/002  uudddudduuuu  -123.774                               4.46
100/010/001  uddudu        -97.327                                4.44
101/011/002  uuuududddduu  -92.592                                4.46
101/011/002  ududdududuuu  -81.982                                4.43
100/010/001  uudddu        -76.800                                4.40
100/010/001  uuuddu        -76.084                                4.39
101/011/002  uddududuuduu  -50.488                                4.43

The order that is called the lowest from here on, polymorph S1339
ududud in 100/010/001

Heisenberg fit, E = −Σ J s·s′ over pairs of unit spins within 7.0 Å, polymorph S1339: 20 orders, rms energy 104.727 meV, rms miss of an order that is left out 0.482 meV
pair  distance (Å)  pairs a cell  J (meV)  error (meV)
V–V   3.20–3.21     4             -19.161  0.029
V–V   4.86–4.86     1             -0.655   0.090
V–V   4.88–4.88     1             -1.860   0.087
V–V   4.95–4.95     3             -2.072   0.048
V–V   4.97–4.97     1             -1.869   0.108
V–V   6.40–6.41     2             -0.016   0.054
V–V   6.87–6.87     1             0.080    0.082
V–V   6.91–6.91     1             0.112    0.084

Our DFT code, HSE06, polymorph S1339, the lowest order, run in supercell 101/011/002
Crystal: 60 atoms, lattice volume = 1556.808 Å³
Magnetization: 0.0000 μB (266.0000 up, 266.0000 down)
Absolute magnetization: 37.1219 μB (∫|ρ↑−ρ↓|, with the PAW one-centre terms)
E sigma→0 (E₀):  -138947.664193 eV

Our DFT code, HSE06, polymorph S1339, a rival (uudduddduudu in 101/011/002), run in supercell 101/011/002
Crystal: 60 atoms, lattice volume = 1556.808 Å³
Magnetization: 0.0000 μB (266.0000 up, 266.0000 down)
Absolute magnetization: 37.1326 μB (∫|ρ↑−ρ↓|, with the PAW one-centre terms)
E sigma→0 (E₀):  -138947.643992 eV

That rival above the lowest order, polymorph S1339. It is the closest among the orders that fit one supercell with the lowest, kept their moments before the hybrid and differ from it in the fitted pairs' alignments. The hybrid's difference is rounded to a hundredth of a meV
functional  meV a primitive cell
r²SCAN+U    5.283
HSE06       10.100

Classical Monte Carlo on the fitted couplings, without anisotropy, polymorph S1339. The order parameter m is the root of the spins' share in their strongest wavevector, and the other columns are the largest cell's. χ is from the net moment's mean square with nothing subtracted, so in a cell with a net moment it grows with the cell
T (K)  m, 432 spins  m, 960 spins  m, 4032 spins  C (k_B a spin)  χ (μB/T a spin)  net moment / saturation  wavevector
7.47   0.895         0.885         0.883          1.24            0.00691          0.003                    0 0 0
9.92   0.855         0.839         0.839          1.19            0.00717          0.003                    0 0 0
12.3   0.810         0.797         0.790          1.02            0.00728          0.004                    0 0 0
16.3   0.734         0.712         0.710          1.23            0.00721          0.004                    0 0 0
20.1   0.627         0.608         0.603          1.33            0.00726          0.005                    0 0 0
26.7   0.358         0.311         0.190          1.29            0.00851          0.006                    0 0 0
35.5   0.255         0.191         0.104          0.98            0.00788          0.006                    0.083 0.929 0
47     0.235         0.170         0.089          0.81            0.0075           0.007                    0.083 0.929 0
58.2   0.228         0.161         0.085          0.68            0.00675          0.007                    0.167 0.071 0

Peaks in that Monte Carlo, polymorph S1339
spins  peak of m's variance (K)  maximum of smoothed C (K)  its height (k_B a spin)
432    24.95                     20.1                       1.26
960    26.08                     23.2                       1.34
4032   24.52                     23.2                       1.47
peak of m's variance for 8 sets of couplings drawn from the fit's errors, each cooled through half as many temperatures, 432 spins (K): 25.4, 23.84, 24.31, 25.12, 23.65, 24.04, 24.78, 24.58
their standard deviation (K): 0.62
m at the lowest temperature (2 K), from the smallest cell to the largest: 0.972, 0.971, 0.970
the largest cell's strongest wavevector at the 34 temperatures below the peak: 0 0 0 at 34
its highest m there: 0.970

The lowest order after its own relaxation in r²SCAN+U+D4, polymorph S1339
state         atoms  volume (Å³ an atom)  space group  E (eV)        gap (eV)  moments (μB)
lowest order  30     25.781               P1           -69613.67964  4.709     V +2.55,-2.53,+2.53,-2.54,+2.55,-2.53


Our DFT code, the lowest of the runs with spin–orbit coupling, polymorph S1339. Fully relativistic potentials give this energy a zero of its own.
  R²SCAN+U gives a shell that isn't half full too little orbital moment, in an f shell by several times, so its orbital and total
  moments here are unreliable
Magnetization: |M| = 0.0001 μB,  M = (-0.0000, +0.0000, -0.0001) μB
E sigma→0 (E₀):  -69524.425919 eV
--- Hubbard shell moments (per corrected site; Tr N in electrons; μ in μ_B) ---
  shell 0 (V): Tr N=3.5148  μ_S=(+1.5646, +2.4961, -0.0241)  μ_L=(-0.0147, -0.0234, +0.0002)  μ=(+1.5499, +2.4727, -0.0239)
  shell 1 (V): Tr N=3.5216  μ_S=(-1.5639, -2.4951, +0.0242)  μ_L=(+0.0146, +0.0234, -0.0002)  μ=(-1.5493, -2.4717, +0.0239)
  shell 2 (V): Tr N=3.5439  μ_S=(+1.5620, +2.4920, -0.0241)  μ_L=(-0.0143, -0.0227, +0.0003)  μ=(+1.5477, +2.4693, -0.0239)
  shell 3 (V): Tr N=3.5149  μ_S=(-1.5648, -2.4965, +0.0242)  μ_L=(+0.0148, +0.0237, -0.0003)  μ=(-1.5500, -2.4728, +0.0239)
  shell 4 (V): Tr N=3.5148  μ_S=(+1.5646, +2.4962, -0.0242)  μ_L=(-0.0147, -0.0235, +0.0002)  μ=(+1.5499, +2.4727, -0.0239)
  (the other shells' lines are left out)



Our DFT code, high-frequency dielectric tensor by linear response in HSE06, polymorph S1339, and the hybrid's share of exact exchange
  3.013   -0.004   -0.010
 -0.004    3.004    0.010
 -0.010    0.010    3.213
3 / trace = 3 / 9.230 = 0.325
Our DFT code warned that the k-mesh looks too coarse for this response.

On the structure relaxed in r2SCAN+EpsX+D4, polymorph S1339 (30 atoms, P1, 24.958 Å³ an atom). The gaps are between the points of a coarse k-mesh, and so are upper limits
method and order                E (eV)        gap (eV)  net moment (μB)  moments (μB)
r2SCAN+EpsX+D4, lowest order    -69603.93046  5.936     0.0              V +2.52,-2.51,+2.49,-2.52,+2.52,-2.50
r2SCAN+EpsX+D4, parallel spins  -69603.51819  5.369     18.0             V +2.53,+2.52,+2.52,+2.53,+2.53,+2.52
HSE06+D4, lowest order          -69479.83795  3.823     0.0              V +2.47,-2.46,+2.44,-2.47,+2.47,-2.44

The lowest order's own cell after that relaxation, and its moments over 0.3 μB, polymorph S1339
a =   6.9783  -0.0039  -0.0002  (Å; length 6.978)
b =  -3.4892   6.0505   0.0036  (Å; length 6.984)
c =  -0.1601  -3.9102  17.7370  (Å; length 18.164)
element  fractional position   moment (μB)
V        0.2516 0.3780 0.5624  +2.52
V        0.6374 0.1518 0.7207  -2.51
V        0.6628 0.2926 0.8916  +2.49
V        0.6851 0.4378 0.0625  -2.52
V        0.0695 0.2109 0.2198  +2.52
V        0.1610 0.2928 0.3910  -2.50
